# Phonons of F2-1 in DFT: Si3Sn2Se9O

Calculated with VASP (r²SCAN+rVV10) and phonopy.

## The displacements

| Run | Atom | Displacement (Å) | Energy above the undisplaced cell (meV) | Restoring force over displacement (eV/Å²) | Electronic steps |
| --- | --- | --- | --- | --- | --- |
| 1 | O 1 | 0.0000 −0.0200 0.0000 | 4.64 | 22.285 | 12 |
| 2 | O 1 | −0.0178 0.0090 0.0000 | 2.67 | 12.536 | 13 |
| 3 | O 1 | 0.0001 0.0000 −0.0200 | 2.49 | 10.675 | 14 |
| 4 | O 2 | 0.0000 −0.0200 0.0000 | 4.89 | 24.114 | 15 |
| 5 | O 2 | −0.0178 0.0090 0.0000 | 3.83 | 17.701 | 15 |
| 6 | O 2 | 0.0001 0.0000 −0.0200 | 6.03 | 30.946 | 14 |
| 7 | Si 5 | 0.0000 −0.0200 0.0000 | 2.62 | 12.559 | 13 |
| 8 | Si 5 | −0.0178 0.0090 0.0000 | 3.32 | 15.907 | 14 |
| 9 | Si 5 | 0.0001 0.0000 −0.0200 | 3.66 | 17.335 | 16 |
| 10 | Si 6 | 0.0000 −0.0200 0.0000 | 2.82 | 13.546 | 12 |
| 11 | Si 6 | −0.0178 0.0090 0.0000 | 3.40 | 16.103 | 13 |
| 12 | Si 6 | 0.0001 0.0000 −0.0200 | 3.38 | 16.799 | 13 |
| 13 | Si 7 | 0.0000 −0.0200 0.0000 | 4.19 | 21.086 | 12 |
| 14 | Si 7 | −0.0178 0.0090 0.0000 | 3.90 | 19.470 | 13 |
| 15 | Si 7 | 0.0001 0.0000 −0.0200 | 3.39 | 17.067 | 13 |
| 16 | Si 8 | −0.0178 0.0090 0.0000 | 3.23 | 15.523 | 13 |
| 17 | Si 8 | 0.0001 0.0000 −0.0200 | 3.55 | 17.141 | 15 |
| 18 | Si 9 | 0.0000 −0.0200 0.0000 | 4.41 | 21.193 | 14 |
| 19 | Si 9 | −0.0178 0.0090 0.0000 | 3.20 | 16.659 | 11 |
| 20 | Si 9 | 0.0001 0.0000 −0.0200 | 5.66 | 27.635 | 14 |
| 21 | Si 10 | 0.0000 −0.0200 0.0000 | 2.70 | 12.610 | 12 |
| 22 | Si 10 | −0.0178 0.0090 0.0000 | 3.28 | 16.238 | 11 |
| 23 | Si 10 | 0.0001 0.0000 −0.0200 | 3.46 | 16.664 | 11 |
| 24 | Si 14 | −0.0178 0.0090 0.0000 | 8.86 | 44.068 | 12 |
| 25 | Si 14 | 0.0001 0.0000 −0.0200 | 8.82 | 43.535 | 13 |
| 26 | Se 17 | 0.0000 −0.0200 0.0000 | 1.10 | 5.250 | 14 |
| 27 | Se 17 | −0.0178 0.0090 0.0000 | 1.01 | 4.109 | 13 |
| 28 | Se 17 | 0.0001 0.0000 −0.0200 | 2.41 | 10.310 | 11 |
| 29 | Se 18 | 0.0000 −0.0200 0.0000 | 1.11 | 6.574 | 13 |
| 30 | Se 18 | −0.0178 0.0090 0.0000 | 2.68 | 13.279 | 13 |
| 31 | Se 18 | 0.0001 0.0000 −0.0200 | 1.37 | 6.860 | 10 |
| 32 | Se 19 | 0.0000 −0.0200 0.0000 | 1.38 | 5.641 | 14 |
| 33 | Se 19 | −0.0178 0.0090 0.0000 | 1.88 | 7.937 | 14 |
| 34 | Se 19 | 0.0001 0.0000 −0.0200 | 1.97 | 9.086 | 11 |
| 35 | Se 20 | 0.0000 −0.0200 0.0000 | 1.05 | 4.738 | 13 |
| 36 | Se 20 | −0.0178 0.0090 0.0000 | 1.83 | 9.995 | 14 |
| 37 | Se 20 | 0.0001 0.0000 −0.0200 | 1.67 | 8.195 | 13 |
| 38 | Se 21 | 0.0000 −0.0200 0.0000 | 1.08 | 5.813 | 12 |
| 39 | Se 21 | −0.0178 0.0090 0.0000 | 0.94 | 3.522 | 13 |
| 40 | Se 21 | 0.0001 0.0000 −0.0200 | 2.29 | 10.320 | 11 |
| 41 | Se 22 | 0.0000 −0.0200 0.0000 | 1.57 | 7.822 | 13 |
| 42 | Se 22 | −0.0178 0.0090 0.0000 | 2.63 | 12.440 | 13 |
| 43 | Se 22 | 0.0001 0.0000 −0.0200 | 1.85 | 9.958 | 12 |
| 44 | Se 23 | 0.0000 −0.0200 0.0000 | 1.42 | 6.160 | 13 |
| 45 | Se 23 | −0.0178 0.0090 0.0000 | 2.14 | 9.102 | 14 |
| 46 | Se 23 | 0.0001 0.0000 −0.0200 | 1.97 | 8.541 | 13 |
| 47 | Se 24 | 0.0000 −0.0200 0.0000 | 1.52 | 6.207 | 13 |
| 48 | Se 24 | −0.0178 0.0090 0.0000 | 1.90 | 10.462 | 13 |
| 49 | Se 24 | 0.0001 0.0000 −0.0200 | 1.72 | 8.051 | 14 |
| 50 | Se 25 | 0.0000 −0.0200 0.0000 | 1.53 | 6.761 | 12 |
| 51 | Se 25 | −0.0178 0.0090 0.0000 | 2.73 | 13.155 | 12 |
| 52 | Se 25 | 0.0001 0.0000 −0.0200 | 2.34 | 11.815 | 12 |
| 53 | Se 26 | 0.0000 −0.0200 0.0000 | 1.93 | 8.615 | 13 |
| 54 | Se 26 | −0.0178 0.0090 0.0000 | 2.25 | 9.113 | 14 |
| 55 | Se 26 | 0.0001 0.0000 −0.0200 | 1.66 | 7.516 | 13 |
| 56 | Se 27 | 0.0000 −0.0200 0.0000 | 1.27 | 5.536 | 15 |
| 57 | Se 27 | −0.0178 0.0090 0.0000 | 1.78 | 9.694 | 14 |
| 58 | Se 27 | 0.0001 0.0000 −0.0200 | 1.69 | 8.307 | 12 |
| 59 | Se 28 | 0.0000 −0.0200 0.0000 | 1.24 | 6.480 | 13 |
| 60 | Se 28 | −0.0178 0.0090 0.0000 | 0.79 | 3.542 | 12 |
| 61 | Se 28 | 0.0001 0.0000 −0.0200 | 2.34 | 10.340 | 13 |
| 62 | Se 29 | 0.0000 −0.0200 0.0000 | 1.27 | 5.694 | 12 |
| 63 | Se 29 | −0.0178 0.0090 0.0000 | 2.59 | 12.138 | 13 |
| 64 | Se 29 | 0.0001 0.0000 −0.0200 | 1.90 | 9.397 | 12 |
| 65 | Se 30 | 0.0000 −0.0200 0.0000 | 1.11 | 4.008 | 14 |
| 66 | Se 30 | −0.0178 0.0090 0.0000 | 1.74 | 8.129 | 11 |
| 67 | Se 30 | 0.0001 0.0000 −0.0200 | 2.15 | 10.410 | 13 |
| 68 | Se 31 | 0.0000 −0.0200 0.0000 | 1.57 | 6.421 | 12 |
| 69 | Se 31 | −0.0178 0.0090 0.0000 | 1.81 | 9.274 | 14 |
| 70 | Se 31 | 0.0001 0.0000 −0.0200 | 1.92 | 9.346 | 12 |
| 71 | Se 32 | 0.0000 −0.0200 0.0000 | 1.25 | 5.871 | 14 |
| 72 | Se 32 | −0.0178 0.0090 0.0000 | 0.81 | 4.309 | 11 |
| 73 | Se 32 | 0.0001 0.0000 −0.0200 | 2.35 | 9.727 | 10 |
| 74 | Se 33 | 0.0000 −0.0200 0.0000 | 1.01 | 3.823 | 13 |
| 75 | Se 33 | −0.0178 0.0090 0.0000 | 2.54 | 11.843 | 13 |
| 76 | Se 33 | 0.0001 0.0000 −0.0200 | 1.83 | 10.293 | 12 |
| 77 | Se 34 | 0.0000 −0.0200 0.0000 | 1.39 | 6.469 | 13 |
| 78 | Se 34 | −0.0178 0.0090 0.0000 | 2.15 | 9.400 | 11 |
| 79 | Se 34 | 0.0001 0.0000 −0.0200 | 1.92 | 9.148 | 13 |
| 80 | Sn 53 | 0.0000 −0.0200 0.0000 | 2.03 | 9.274 | 12 |
| 81 | Sn 53 | −0.0178 0.0090 0.0000 | 2.67 | 12.793 | 13 |
| 82 | Sn 53 | 0.0001 0.0000 −0.0200 | 2.43 | 11.641 | 12 |
| 83 | Sn 54 | 0.0000 −0.0200 0.0000 | 2.08 | 9.960 | 14 |
| 84 | Sn 54 | −0.0178 0.0090 0.0000 | 2.14 | 11.033 | 13 |
| 85 | Sn 54 | 0.0001 0.0000 −0.0200 | 2.82 | 13.544 | 11 |
| 86 | Sn 55 | 0.0000 −0.0200 0.0000 | 1.94 | 8.723 | 11 |
| 87 | Sn 55 | −0.0178 0.0090 0.0000 | 2.40 | 11.741 | 13 |
| 88 | Sn 55 | 0.0001 0.0000 −0.0200 | 2.86 | 13.864 | 11 |
| 89 | Sn 56 | 0.0000 −0.0200 0.0000 | 1.92 | 9.434 | 13 |
| 90 | Sn 56 | −0.0178 0.0090 0.0000 | 2.57 | 12.307 | 12 |
| 91 | Sn 56 | 0.0001 0.0000 −0.0200 | 2.79 | 13.440 | 14 |
| 92 | O 1 | 0.0000 0.0200 0.0000 | 4.52 | 22.346 | 13 |
| 93 | O 1 | 0.0178 −0.0090 −0.0000 | 2.61 | 12.658 | 14 |
| 94 | O 1 | −0.0001 0.0000 0.0200 | 2.02 | 10.647 | 14 |
| 95 | O 2 | 0.0000 0.0200 0.0000 | 4.92 | 23.806 | 11 |
| 96 | O 2 | 0.0178 −0.0090 −0.0000 | 3.32 | 16.858 | 14 |
| 97 | O 2 | −0.0001 0.0000 0.0200 | 6.67 | 31.244 | 13 |
| 98 | Si 5 | 0.0000 0.0200 0.0000 | 2.64 | 12.544 | 13 |
| 99 | Si 5 | 0.0178 −0.0090 −0.0000 | 3.39 | 16.450 | 13 |
| 100 | Si 5 | −0.0001 0.0000 0.0200 | 3.54 | 17.432 | 13 |
| 101 | Si 6 | 0.0000 0.0200 0.0000 | 2.84 | 13.546 | 13 |
| 102 | Si 6 | 0.0178 −0.0090 −0.0000 | 3.38 | 16.598 | 13 |
| 103 | Si 6 | −0.0001 0.0000 0.0200 | 3.56 | 16.745 | 13 |
| 104 | Si 7 | 0.0000 0.0200 0.0000 | 4.44 | 20.825 | 13 |
| 105 | Si 7 | 0.0178 −0.0090 −0.0000 | 4.23 | 19.966 | 12 |
| 106 | Si 7 | −0.0001 0.0000 0.0200 | 3.63 | 16.864 | 12 |
| 107 | Si 8 | 0.0178 −0.0090 −0.0000 | 3.30 | 15.929 | 13 |
| 108 | Si 9 | 0.0000 0.0200 0.0000 | 4.41 | 21.680 | 14 |
| 109 | Si 9 | 0.0178 −0.0090 −0.0000 | 3.88 | 17.561 | 10 |
| 110 | Si 9 | −0.0001 0.0000 0.0200 | 5.50 | 26.974 | 13 |
| 111 | Si 10 | 0.0000 0.0200 0.0000 | 2.58 | 12.581 | 13 |
| 112 | Si 10 | 0.0178 −0.0090 −0.0000 | 3.55 | 16.752 | 13 |
| 113 | Si 10 | −0.0001 0.0000 0.0200 | 3.44 | 16.694 | 11 |
| 114 | Si 14 | 0.0178 −0.0090 −0.0000 | 8.68 | 42.542 | 12 |
| 115 | Se 17 | 0.0000 0.0200 0.0000 | 1.25 | 5.265 | 12 |
| 116 | Se 17 | 0.0178 −0.0090 −0.0000 | 0.89 | 4.153 | 14 |
| 117 | Se 17 | −0.0001 0.0000 0.0200 | 1.99 | 10.543 | 13 |
| 118 | Se 18 | 0.0000 0.0200 0.0000 | 1.73 | 6.454 | 12 |
| 119 | Se 18 | 0.0178 −0.0090 −0.0000 | 2.74 | 12.664 | 12 |
| 120 | Se 18 | −0.0001 0.0000 0.0200 | 1.60 | 6.882 | 12 |
| 121 | Se 19 | 0.0000 0.0200 0.0000 | 1.11 | 5.645 | 11 |
| 122 | Se 19 | 0.0178 −0.0090 −0.0000 | 1.55 | 7.976 | 12 |
| 123 | Se 19 | −0.0001 0.0000 0.0200 | 1.82 | 8.693 | 13 |
| 124 | Se 20 | 0.0000 0.0200 0.0000 | 1.08 | 4.716 | 12 |
| 125 | Se 20 | 0.0178 −0.0090 −0.0000 | 2.33 | 9.654 | 11 |
| 126 | Se 20 | −0.0001 0.0000 0.0200 | 1.90 | 8.488 | 14 |
| 127 | Se 21 | 0.0000 0.0200 0.0000 | 1.49 | 5.844 | 12 |
| 128 | Se 21 | 0.0178 −0.0090 −0.0000 | 0.71 | 3.523 | 14 |
| 129 | Se 21 | −0.0001 0.0000 0.0200 | 2.12 | 10.545 | 13 |
| 130 | Se 22 | 0.0000 0.0200 0.0000 | 1.82 | 7.913 | 13 |
| 131 | Se 22 | 0.0178 −0.0090 −0.0000 | 2.45 | 11.828 | 11 |
| 132 | Se 22 | −0.0001 0.0000 0.0200 | 2.34 | 9.720 | 13 |
| 133 | Se 23 | 0.0000 0.0200 0.0000 | 1.28 | 6.094 | 13 |
| 134 | Se 23 | 0.0178 −0.0090 −0.0000 | 1.78 | 9.266 | 14 |
| 135 | Se 23 | −0.0001 0.0000 0.0200 | 1.64 | 8.279 | 13 |
| 136 | Se 24 | 0.0000 0.0200 0.0000 | 1.20 | 6.177 | 15 |
| 137 | Se 24 | 0.0178 −0.0090 −0.0000 | 2.42 | 10.045 | 10 |
| 138 | Se 24 | −0.0001 0.0000 0.0200 | 1.81 | 8.373 | 14 |
| 139 | Se 25 | 0.0000 0.0200 0.0000 | 1.41 | 6.777 | 13 |
| 140 | Se 25 | 0.0178 −0.0090 −0.0000 | 2.67 | 12.639 | 14 |
| 141 | Se 25 | −0.0001 0.0000 0.0200 | 2.55 | 11.458 | 14 |
| 142 | Se 26 | 0.0000 0.0200 0.0000 | 1.72 | 8.482 | 13 |
| 143 | Se 26 | 0.0178 −0.0090 −0.0000 | 1.67 | 9.248 | 13 |
| 144 | Se 26 | −0.0001 0.0000 0.0200 | 1.54 | 7.298 | 13 |
| 145 | Se 27 | 0.0000 0.0200 0.0000 | 1.18 | 5.523 | 13 |
| 146 | Se 27 | 0.0178 −0.0090 −0.0000 | 2.25 | 9.342 | 10 |
| 147 | Se 27 | −0.0001 0.0000 0.0200 | 1.93 | 8.637 | 14 |
| 148 | Se 28 | 0.0000 0.0200 0.0000 | 1.60 | 6.525 | 10 |
| 149 | Se 28 | 0.0178 −0.0090 −0.0000 | 0.85 | 3.532 | 10 |
| 150 | Se 28 | −0.0001 0.0000 0.0200 | 2.09 | 10.603 | 14 |
| 151 | Se 29 | 0.0000 0.0200 0.0000 | 1.26 | 5.740 | 13 |
| 152 | Se 29 | 0.0178 −0.0090 −0.0000 | 2.40 | 11.610 | 12 |
| 153 | Se 29 | −0.0001 0.0000 0.0200 | 2.05 | 9.194 | 13 |
| 154 | Se 30 | 0.0000 0.0200 0.0000 | 0.73 | 4.012 | 12 |
| 155 | Se 30 | 0.0178 −0.0090 −0.0000 | 1.75 | 8.206 | 13 |
| 156 | Se 30 | −0.0001 0.0000 0.0200 | 2.16 | 9.915 | 12 |
| 157 | Se 31 | 0.0000 0.0200 0.0000 | 1.27 | 6.538 | 14 |
| 158 | Se 31 | 0.0178 −0.0090 −0.0000 | 2.08 | 9.020 | 14 |
| 159 | Se 31 | −0.0001 0.0000 0.0200 | 2.14 | 9.765 | 13 |
| 160 | Se 32 | 0.0000 0.0200 0.0000 | 1.34 | 5.866 | 13 |
| 161 | Se 32 | 0.0178 −0.0090 −0.0000 | 1.15 | 4.338 | 13 |
| 162 | Se 32 | −0.0001 0.0000 0.0200 | 1.82 | 9.958 | 13 |
| 163 | Se 33 | 0.0000 0.0200 0.0000 | 0.75 | 3.851 | 11 |
| 164 | Se 33 | 0.0178 −0.0090 −0.0000 | 2.33 | 11.331 | 14 |
| 165 | Se 33 | −0.0001 0.0000 0.0200 | 2.48 | 10.063 | 12 |
| 166 | Se 34 | 0.0000 0.0200 0.0000 | 1.44 | 6.470 | 12 |
| 167 | Se 34 | 0.0178 −0.0090 −0.0000 | 1.86 | 9.523 | 10 |
| 168 | Se 34 | −0.0001 0.0000 0.0200 | 1.92 | 8.834 | 14 |
| 169 | Sn 53 | 0.0000 0.0200 0.0000 | 1.93 | 9.355 | 12 |
| 170 | Sn 53 | 0.0178 −0.0090 −0.0000 | 2.72 | 12.947 | 13 |
| 171 | Sn 53 | −0.0001 0.0000 0.0200 | 2.43 | 11.434 | 12 |
| 172 | Sn 54 | 0.0000 0.0200 0.0000 | 2.15 | 9.970 | 11 |
| 173 | Sn 54 | 0.0178 −0.0090 −0.0000 | 2.59 | 11.337 | 12 |
| 174 | Sn 54 | −0.0001 0.0000 0.0200 | 2.85 | 13.635 | 13 |
| 175 | Sn 55 | 0.0000 0.0200 0.0000 | 1.81 | 8.845 | 11 |
| 176 | Sn 55 | 0.0178 −0.0090 −0.0000 | 2.59 | 11.999 | 14 |
| 177 | Sn 55 | −0.0001 0.0000 0.0200 | 2.98 | 14.109 | 13 |
| 178 | Sn 56 | 0.0000 0.0200 0.0000 | 2.12 | 9.492 | 13 |
| 179 | Sn 56 | 0.0178 −0.0090 −0.0000 | 2.68 | 12.736 | 11 |
| 180 | Sn 56 | −0.0001 0.0000 0.0200 | 2.86 | 13.489 | 13 |
| 181 | Si 8 | −0.0001 0.0000 0.0200 | 3.55 | 17.139 | 14 |
| 182 | Si 14 | −0.0001 0.0000 0.0200 | 8.82 | 43.542 | 13 |

## The run that the report quotes

```
DAV:   7    -0.872281329868E+03    0.32043E-03   -0.52135E-04  4016   0.978E-02    0.451E-02
DAV:   8    -0.872281382714E+03   -0.52846E-04   -0.13928E-04  3504   0.680E-02    0.156E-02
DAV:   9    -0.872281353932E+03    0.28782E-04   -0.15525E-05  2600   0.222E-02    0.113E-02
DAV:  10    -0.872281343019E+03    0.10913E-04   -0.42201E-06  1856   0.255E-02    0.637E-03
DAV:  11    -0.872281326601E+03    0.16418E-04   -0.38696E-06  1872   0.172E-02    0.194E-03
DAV:  12    -0.872281329451E+03   -0.28493E-05   -0.20113E-06  1696   0.185E-02    0.159E-03
DAV:  13    -0.872281329759E+03   -0.30859E-06   -0.16016E-06  1696   0.162E-02
   1 F= -.87228133E+03 E0= -.87228133E+03  d E =-.694389E-15
```

```
  FREE ENERGIE OF THE ION-ELECTRON SYSTEM (eV)
  ---------------------------------------------------
  free  energy   TOTEN  =      -872.28132976 eV

  energy  without entropy=     -872.28132976  energy(sigma->0) =     -872.28132976
 POSITION                                       TOTAL-FORCE (eV/Angst)
 -----------------------------------------------------------------------------------
     -8.09285     -0.16947    -10.01377        -0.110065     -0.085014      0.156962
     -8.46274     -1.99952     -8.14826         0.149042     -0.153535      0.229835
     -1.07008     -4.85724     -8.52177        -0.122798      0.095869      0.133284
     -0.70018     -6.68729    -10.38729         0.114397      0.131839      0.242068
     -2.64348      1.18757    -17.69625        -0.002077     -0.000442      0.007326
     -4.55500     -3.44421    -13.79995         0.002665     -0.002199     -0.002534
     -6.80283      0.82033     -9.79198        -0.043282     -0.034316     -0.018690
      0.00000     -1.09171      0.00000         0.000998      0.000738      0.004145
     -8.61947     -3.07290     -6.91972        -0.010127     -0.062623      0.074236
     -0.79474     -3.32897     -2.79973        -0.005713      0.004014      0.004372
     -2.36010     -3.86743     -8.74357        -0.019926      0.018934     -0.005014
     -4.60793      1.24356     -4.73560        -0.002022      0.001557      0.006926
     -6.51944     -3.50020     -0.83930        -0.001826     -0.000209      0.000945
      0.05017     -5.77446     -9.24859        -0.002564      0.015082     -0.870875
     -8.36819      1.35880    -15.73582         0.001307      0.002289      0.003051
     -0.54345     -7.76067    -11.61583         0.018606      0.065642      0.071367
     -4.51450      0.12972     -0.10718         0.001954     -0.003821      0.007923
     -6.67128     -3.94027     -6.13305        -0.016469     -0.006969     -0.006087
     -3.57729     -7.16975    -15.89025         0.010474      0.005756      0.000064
     -9.02380      2.44332     -4.52546        -0.013323     -0.000444     -0.007274
     -6.28650      0.06297     -5.70452         0.000599     -0.011707      0.002806
     -8.21878     -4.47368    -10.78757         0.004426     -0.014795     -0.020461
     -5.48547     -2.16473    -12.17745         0.009686      0.002428      0.007996
     -1.75153     -7.03702     -0.84148        -0.011032      0.008617     -0.003613
     -0.91241     -0.00150    -16.79961         0.002436      0.002665     -0.006015
     -7.60604      2.30750     -8.28290         0.023264      0.014005      0.009505
     -3.58200     -2.32189    -15.52338        -0.012321      0.002893     -0.006886
     -0.74418     -4.55242    -16.70820        -0.006537     -0.007997      0.003879
     -2.92321      0.00118     -3.84278         0.003701      0.000348     -0.003088
     -0.19993     -6.87229     -5.00480         0.000669      0.009140     -0.012664
     -5.89718      1.76241    -11.64964        -0.000087      0.008275     -0.004899
     -2.56029     -4.38974     -3.75885        -0.010022     -0.001947      0.010899
     -5.01042     -0.27117     -8.86581         0.014853      0.006624     -0.011537
     -1.71640     -2.19561     -1.03483         0.005772     -0.002093     -0.002953
     -4.15251     -4.95894     -9.66974        -0.000382      0.006200      0.018170
     -6.60263      0.29802    -14.77670         0.010964     -0.002115     -0.013023
     -3.26574     -2.92535     -6.88591         0.005492      0.006564      0.004256
     -8.96300     -2.18453    -13.53075        -0.005377      0.008778     -0.009493
     -6.23972     -4.68659    -14.69277        -0.002994      0.000736      0.001869
     -8.41874      0.13534     -1.82735         0.006755     -0.009559     -0.006453
     -5.58093      2.36588     -3.01217         0.011446      0.001053      0.002423
     -1.55689     -2.38027    -10.25265        -0.012012     -0.004347      0.003430
     -8.25051     -4.68926     -1.73594        -0.001488      0.003203      0.002601
     -7.41140     -2.34926    -17.69407         0.011031      0.006682     -0.001152
     -3.67746     -6.85250     -6.35810        -0.011149      0.003526     -0.006137
     -0.94414      0.21409     -7.74798         0.004859      0.002963      0.002371
     -2.87642     -4.62480    -12.83103        -0.002585     -0.008473     -0.003864
     -0.13913     -2.24444    -14.01009         0.014716     -0.001439      0.002499
     -5.58563     -2.48199     -2.64530        -0.011679      0.006793     -0.005443
     -2.49165      0.74749    -12.40250         0.007043     -0.024076      0.001042
     -4.64843     -4.55805    -18.42837        -0.001199     -0.003808     -0.010911
     -7.44652      2.49215    -17.50072        -0.005969     -0.000271     -0.001988
     -5.55640     -5.69039     -7.65083        -0.002252     -0.003762     -0.005556
     -7.44050      3.49517    -12.76533        -0.013076     -0.000432      0.006659
     -1.71318     -5.85010    -14.74057         0.004003      0.000500      0.004758
     -3.67081     -5.72893     -1.88558        -0.002975     -0.005043      0.002447
     -5.49212     -1.04117    -16.64997         0.004867     -0.004917      0.005844
     -7.44975     -1.16234     -3.79498         0.009323      0.006801      0.007668
     -1.72242     -1.19260     -5.77022         0.012270     -0.003481      0.007713
     -3.60653     -1.00263    -10.88472        -0.004291      0.009324     -0.004733
 -----------------------------------------------------------------------------------
    total drift:                                0.001092      0.001235     -0.001818
```

## Frequencies at the wave vectors that the supercell holds, in THz

Further known sources of error: the phonons' missing dipole–dipole term.
